# Phonons of WI6 in DFT: Bi3SbW3I32

Calculated with VASP (r²SCAN+rVV10) and phonopy.

## The displacements

| Run | Atom | Displacement (Å) | Energy above the undisplaced cell (meV) | Restoring force over displacement (eV/Å²) | Electronic steps |
| --- | --- | --- | --- | --- | --- |
| 1 | W 1 | 0.0000 −0.0157 −0.0123 | 1.41 | 7.041 | 16 |
| 2 | I 5 | 0.0000 −0.0157 −0.0123 | 0.51 | 2.470 | 21 |
| 3 | I 5 | 0.0136 −0.0079 0.0123 | 0.59 | 2.996 | 21 |
| 4 | I 5 | −0.0136 −0.0079 0.0123 | 1.42 | 7.065 | 22 |
| 5 | I 5 | −0.0000 0.0157 0.0123 | 0.50 | 2.452 | 16 |
| 6 | I 5 | −0.0136 0.0079 −0.0123 | 0.63 | 3.001 | 16 |
| 7 | I 5 | 0.0136 0.0079 −0.0123 | 1.51 | 7.578 | 21 |
| 8 | W 1 | −0.0000 0.0157 0.0123 | 1.41 | 7.064 | 17 |

## The run that the report quotes

```
DAV:  11    -0.799439638926E+03   -0.32906E-02   -0.18633E-03  4192   0.120E-01    0.300E-01
DAV:  12    -0.799439005956E+03    0.63297E-03   -0.34077E-04  4382   0.629E-02    0.317E-01
DAV:  13    -0.799439314627E+03   -0.30867E-03   -0.10283E-03  4096   0.843E-02    0.149E-01
DAV:  14    -0.799439113654E+03    0.20097E-03   -0.15406E-04  3944   0.430E-02    0.870E-02
DAV:  15    -0.799439133322E+03   -0.19668E-04   -0.76187E-05  4120   0.184E-02    0.616E-02
DAV:  16    -0.799439130305E+03    0.30174E-05   -0.62838E-06  4296   0.629E-03    0.354E-02
DAV:  17    -0.799439130988E+03   -0.68330E-06   -0.10072E-06  2168   0.295E-03
   1 F= -.79943913E+03 E0= -.79943502E+03  d E =-.821571E-02
```

```
  FREE ENERGIE OF THE ION-ELECTRON SYSTEM (eV)
  ---------------------------------------------------
  free  energy   TOTEN  =      -799.43913099 eV

  energy  without entropy=     -799.43091527  energy(sigma->0) =     -799.43502313
 POSITION                                       TOTAL-FORCE (eV/Angst)
 -----------------------------------------------------------------------------------
     -1.11632     -1.90303      1.54424         0.008084      0.011884     -0.007241
     -1.11632     -5.88109      7.77853         0.001654     -0.001391      0.001512
      2.32877     -7.87011      1.54424        -0.001456     -0.001742      0.002482
     -4.56142     -7.87011      1.54424         0.001104     -0.001179     -0.002022
      2.35518     -4.04880      1.54424         0.001991     -0.007584     -0.006661
      2.35518     -8.02685      7.77853         0.004699     -0.008786     -0.007760
      5.80028    -10.01588      1.54424        -0.026775      0.045824      0.040031
     -1.08991    -10.01588      1.54424        -0.001300      0.001000      0.000945
      2.20623    -11.94940      1.54424         0.000652      0.001864      0.000173
     -4.68396    -11.94940      1.54424         0.016566      0.000090      0.015073
     -1.23886     -5.98232      1.54424        -0.003441     -0.002110      0.000277
     -1.23886     -9.96038      7.77853        -0.003559     -0.003013     -0.006889
      1.11632    -10.03112     -1.54424         0.000901     -0.001492      0.000895
      1.11632    -14.00917      4.69006         0.006280      0.009907     -0.006815
      4.56142     -8.04209      4.69006         0.000537     -0.000978     -0.003539
     -2.32877     -8.04209      4.69006        -0.003186     -0.003127      0.002830
     -2.35518     -7.88535     -1.54424         0.005363     -0.008515     -0.009241
     -2.35518    -11.86340      4.69006         0.001588     -0.005693     -0.006360
      1.08991     -5.89633      4.69006        -0.000921      0.001801      0.000146
     -5.80028     -5.89633      4.69006        -0.022152      0.039823      0.033998
      4.68396     -3.96280      4.69006         0.017691     -0.000262      0.015107
     -2.20623     -3.96280      4.69006         0.001009      0.001341     -0.000755
      1.23886     -5.95183     -1.54424        -0.001638     -0.003302     -0.006517
      1.23886     -9.92988      4.69006        -0.003839     -0.002794     -0.000969
      0.00000     -7.94036     -6.22196         0.000163     -0.112326     -0.085723
     -0.00000     -3.97805      6.23430        -0.001233     -0.000584     -0.003450
      3.44509     -5.96708      0.00000         0.006880      0.022682      0.017633
     -3.44509     -5.96708      0.00000        -0.005661      0.028661      0.022843
 -----------------------------------------------------------------------------------
    total drift:                                0.000012     -0.000021     -0.000302
```

## Frequencies at the wave vectors that the supercell holds, in THz

(0.000, 0.500, 0.500): 0.86 0.87 0.99 1.15 1.35 1.35 1.44 1.69 1.97 2.49 2.66 2.69 2.77 2.78 2.94 3.66 3.84 4.35 4.66 5.08 5.10
